# Powder patterns and thermal motion: Na5SbO, polymorph S8

DFT here is VASP in r²SCAN+rVV10.

The nominal charges in Na5SbO are Na +1, Sb -3 and O -2.

Conventional cell of polymorph S8 at 300 K, from DFT's static cell and the learned potential's expansion by zero-point and thermal motion together
| Space group | a (Å) | b | c | α (°) | β | γ |
| --- | --- | --- | --- | --- | --- | --- |
| P2_1/c | 8.686 | 6.021 | 12.649 | 90.0 | 111.7 | 90.0 |

Its highest X-ray peaks from 2θ = 3.1° to 70°, simulated for a wavelength of 1.5406 Å and lines 0.12° wide, each given by the reflection that adds the most at its top, and how far the learned potential's own cell would shift that
| h k l | d (Å) | 2θ (°) | Peak's height (highest = 100) | Shift in 2θ (°) |
| --- | --- | --- | --- | --- |
| 1 1 0 | 4.826 | 18.37 | 54 | 0.01 |
| 0 1 2 | 4.206 | 21.11 | 100 | −0.03 |
| 3 0 0 | 2.691 | 33.27 | 36 | −0.21 |
| 2 1 −4 | 2.649 | 33.81 | 51 | −0.16 |
| 0 1 4 | 2.641 | 33.92 | 48 | −0.16 |
| 2 2 0 | 2.413 | 37.23 | 36 | 0.03 |

Mean square displacements in S8 at 300 K, in the learned potential (Å²)
| O | Na | Sb |
| --- | --- | --- |
| 0.0125 | 0.0239 | 0.0137 |

Limits and warnings
Texture, absorption, anomalous scattering and diffuse scattering are left out.
In S8 46% of the rms force at 600 K isn't harmonic, so its values at that temperature and above are rough.
No separate long-range electric term is added to the phonons, so the splitting of longitudinal from transverse optical modes is missing at Γ and rough near it.
